# Band alignment by G₀W₀ for S17: KAsPo3

Its self-consistent runs, the preliminary ones and those for corrections included. Energies and band edges depend on the cutoff and k-points, and different programs and functionals share no zero. A gap that is reported also takes in k-points off these meshes. More runs aren't shown, and the results use them
| Program | Functional | Cutoff (eV) | Cell | Å³/atom | k-points | Energy (eV) | Band edges on its mesh (eV) | Pressure (GPa) | Largest force (eV/Å) |
| --- | --- | --- | --- | --- | --- | --- | --- | --- | --- |
| Our DFT code | r2scan+rvv10 | 500 | K2As2Po6 | 37.451 | 19 | −114224.74184 |  | −0.045 | 0.0774 |
| Our DFT code | r2scan+rvv10 | 500 | K2As2Po6 | 37.451 | 62 | −114224.73978 | 7.7678 8.3880 | −0.042 | 0.0646 |
| Our DFT code | r2scan+rvv10 | 500 | K2As2Po6 | 37.451 | 38 | −114224.73986 | 7.8359 8.4915 |  |  |
| Our DFT code | r2scan+rvv10 | 500 | K8Po24As8 | 60.726 | 8 | −456896.37850 |  | −0.192 | 0.5817 |
| Our DFT code | r2scan+rvv10 | 500 | K2As2Po6 | 37.451 | 46 | −114224.74037 | 7.8393 8.4751 | −0.042 | 0.0765 |
| Our DFT code | r2scan+rvv10 | 500 | K8Po24As8 | 60.726 | 28 | −456896.37912 |  | −0.188 | 0.5691 |
| Our DFT code | r2scan+rvv10 | 500 | K2As2Po6 | 37.451 | 298 | −114224.73970 |  | −0.042 | 0.0660 |
| Our DFT code | r2scan+rvv10 | 500 | Po18K6As6 | 57.072 | 13 | −342672.14827 |  | −0.214 | 0.8016 |
| Our DFT code | r2scan+rvv10 | 500 | K2As2Po6 | 37.451 | 51 | −114224.73931 | 7.7679 8.3879 | −0.041 | 0.0651 |
| Our DFT code | r2scan+rvv10 | 500 | Po18K6As6 | 57.072 | 37 | −342672.16961 |  | −0.209 | 0.7988 |
| Our DFT code | r2scan+rvv10 | 500 | K2As2Po6 | 37.451 | 290 | −114224.73975 |  | −0.042 | 0.0659 |
| Our DFT code | r2scan+rvv10 | 500 | K8Po24As8 | 61.910 | 8 | −456896.10999 |  | −0.208 | 0.5707 |
| Our DFT code | r2scan+rvv10 | 500 | K2As2Po6 | 37.451 | 46 | −114224.73989 | 7.8358 8.4781 | −0.042 | 0.0667 |
| Our DFT code | r2scan+rvv10 | 500 | K8Po24As8 | 61.910 | 26 | −456896.12066 |  | −0.204 | 0.5488 |
| Our DFT code | r2scan+rvv10 | 500 | K2As2Po6 | 37.451 | 292 | −114224.73977 |  | −0.042 | 0.0659 |
| Our DFT code | r2scan+rvv10 | 500 | Po24K8As8 | 62.522 | 8 | −456895.48930 |  | −0.188 | 0.6685 |
| Our DFT code | r2scan+rvv10 | 500 | K2As2Po6 | 37.451 | 53 | −114224.74040 | 7.7875 8.4051 | −0.042 | 0.0643 |
| Our DFT code | r2scan+rvv10 | 500 | Po24K8As8 | 62.522 | 28 | −456895.51802 |  | −0.188 | 0.6343 |
| Our DFT code | r2scan+rvv10 | 500 | K2As2Po6 | 37.451 | 326 | −114224.73972 |  | −0.042 | 0.0658 |
| Our DFT code | r2scan+rvv10 | 500 | Po24K8As8 | 61.255 | 8 | −456895.65038 |  | −0.258 | 0.7453 |
| Our DFT code | r2scan+rvv10 | 500 | K2As2Po6 | 37.451 | 46 | −114224.74209 | 7.8360 8.4713 | −0.044 | 0.0735 |
| Our DFT code | r2scan+rvv10 | 500 | Po24K8As8 | 61.255 | 26 | −456895.66707 |  | −0.250 | 0.7422 |
| Our DFT code | r2scan+rvv10 | 500 | K2As2Po6 | 37.451 | 292 | −114224.73976 |  | −0.042 | 0.0660 |
| Our DFT code | r2scan+rvv10 | 500 | Po24As8K8 | 65.852 | 7 | −456894.98554 |  | −0.248 | 0.6649 |
| Our DFT code | r2scan+rvv10 | 500 | K2As2Po6 | 37.451 | 43 | −114224.74008 | 7.8128 8.4531 | −0.043 | 0.0646 |
| Our DFT code | r2scan+rvv10 | 500 | Po24As8K8 | 65.852 | 26 | −456895.00796 |  | −0.245 | 0.6597 |
| Our DFT code | r2scan+rvv10 | 500 | K2As2Po6 | 37.451 | 314 | −114224.73973 |  | −0.042 | 0.0659 |
| Our DFT code | r2scan+rvv10 | 500 | Po24K8As8 | 60.875 | 7 | −456895.13238 |  | −0.296 | 0.6048 |
| Our DFT code | r2scan+rvv10 | 500 | K2As2Po6 | 37.451 | 38 | −114224.74189 | 7.8129 8.4756 | −0.044 | 0.0736 |
| Our DFT code | r2scan+rvv10 | 500 | Po24K8As8 | 60.875 | 26 | −456895.13812 |  | −0.287 | 0.5653 |
| Our DFT code | r2scan+rvv10 | 500 | Po18K6As6 | 68.683 | 5 | −342670.95842 |  | −0.109 | 0.3958 |
| Our DFT code | r2scan+rvv10 | 500 | Po18K6As6 | 68.683 | 7 | −342670.95694 |  | −0.108 | 0.3816 |
| Our DFT code | r2scan+rvv10 | 500 | Po24K8As8 | 60.875 | 5 | −456895.64176 |  | −0.124 | 0.2155 |
| Our DFT code | r2scan+rvv10 | 500 | Po24K8As8 | 60.875 | 11 | −456895.64702 |  | −0.124 | 0.1599 |
| Our DFT code | r2scan+rvv10 | 500 | Po24K8As8 | 60.875 | 26 | −456895.64811 |  | −0.124 | 0.1599 |
| Our DFT code | r2scan+rvv10 | 500 | K2As2Po6 | 37.451 | 31 | −114224.74089 | 7.8130 8.4703 | −0.043 | 0.0761 |
| VASP | r2scan+rvv10 | 600 | K2As2Po6 | 37.451 | 31 | −401.04835 |  | −0.009 | 0.0683 |
